# Local structure and the atoms' vibrations: K6Rb6Tl6Hg7Au7F32, polymorph S82

The nominal charges in K6Rb6Tl6Hg7Au7F32 are K +1, Rb +1, Tl +1, Hg +1, Au +1 and F -1.

Local structure and the atoms' vibrations of polymorph S82: near contacts, from the learned potential's harmonic phonons
| Pair | Contacts in the primitive cell | Mean length (Å) | Static variance (Å²) | Thermal σ² at 20 K (Å²) | At 300 K | Range of lengths (Å) | Range of σ² at 300 K |
| --- | --- | --- | --- | --- | --- | --- | --- |
| K–F | 41 | 2.708 | 0.0319 | 0.0080 | 0.0309 | 2.488 to 3.282 | 0.0105 to 0.1602 |
| Rb–F | 44 | 2.876 | 0.0205 | 0.0077 | 0.0328 | 2.690 to 3.288 | 0.0144 to 0.1002 |
| Au–F | 1 | 2.201 | 0.0000 | 0.0033 | 0.0063 | 2.201 to 2.201 | 0.0063 to 0.0063 |
| Hg–F | 23 | 2.340 | 0.0277 | 0.0045 | 0.0139 | 2.098 to 2.719 | 0.0034 to 0.0585 |
| Tl–F | 26 | 2.234 | 0.0128 | 0.0033 | 0.0069 | 2.089 to 2.464 | 0.0030 to 0.0154 |
| Au–Au from 2.65 Å | 16 | 2.835 | 0.0166 | 0.0019 | 0.0111 | 2.649 to 3.072 | 0.0041 to 0.0221 |
| Au–Au from 3.45 Å | 1 | 3.448 | 0.0000 | 0.0057 | 0.0615 | 3.448 to 3.448 | 0.0615 to 0.0615 |
| Hg–Au from 2.65 Å | 19 | 2.823 | 0.0164 | 0.0020 | 0.0118 | 2.649 to 3.090 | 0.0042 to 0.0314 |
| Hg–Au from 3.36 Å | 3 | 3.399 | 0.0009 | 0.0043 | 0.0418 | 3.361 to 3.434 | 0.0348 to 0.0473 |
| Tl–Au | 7 | 2.835 | 0.0145 | 0.0023 | 0.0179 | 2.671 to 3.072 | 0.0045 to 0.0620 |

The atoms' vibrations in S82, where β is the reduced partition function ratio for a nominal isotope one unit heavier than the element's mean mass
| Element | Kinetic energy at 300 K (meV) | Mean force constant (N/m) | 1000 ln β per mass unit at 300 K | At 600 K |
| --- | --- | --- | --- | --- |
| F | 43.24 | 70 | 8.64 | 2.22 |
| K | 40.38 | 50 | 1.54 | 0.39 |
| Rb | 39.43 | 44 | 0.29 | 0.07 |
| Au | 39.57 | 125 | 0.16 | 0.04 |
| Hg | 39.64 | 140 | 0.17 | 0.04 |
| Tl | 40.01 | 207 | 0.23 | 0.06 |

Limits and warnings
The motion is harmonic, so the peaks are symmetric. These values have no error bar of their own.
In S82 44% of the rms force at 300 K isn't harmonic, so its values at that temperature and above are rough.
No separate long-range electric term is added to the phonons, so the splitting of longitudinal from transverse optical modes is missing at Γ and rough near it.
The K–F shell has no clear end, as the next distance after 3.282 Å is 3.478 Å.
Neutrons are strongly absorbed by natural Hg, and that absorption is left out.

Wall time and hardware
The phonons, the pair distributions and the neutron spectra together, in the learned potential, for S82 (64 atoms in the cell): 108 s on one H100 and 20 CPU cores, both shared with up to five other calculations.
